# Ordering by a cluster expansion and Monte Carlo: TaBi6SbF40

DFT here is VASP in r²SCAN+rVV10.

## The cells

The lattice of TaBi6SbF40 (F3), in its primitive cell (Å, degrees and fractional coordinates), with the shared sites' fillings Sb 0.125, Ta 0.125, Bi 0.75
P1; a 5.005, b 7.597, c 9.551, α 82.4, β 85.3, γ 71.4
Sb/Ta/Bi 0.281 0.676 0.248
Sb/Ta/Bi 0.205 0.272 0.001
F 0.504 0.332 0.887
F 0.621 0.659 0.136
F 0.868 0.288 0.117
F 0.985 0.612 0.361
F 0.447 0.077 0.125
F 0.123 0.130 0.868
F 0.728 0.911 0.873
F 0.537 0.428 0.365
F 0.045 0.869 0.123
F 0.364 0.813 0.383
F 0.942 0.518 0.884
F 0.752 0.034 0.374
F 0.245 0.475 0.124
Sb/Ta/Bi 0.689 0.736 0.755
Sb/Ta/Bi 0.494 0.197 0.496
F 0.187 0.210 0.384
F 0.007 0.762 0.639
F 0.238 0.358 0.619
F 0.358 0.723 0.868
F 0.799 0.181 0.610
F 0.444 0.965 0.624
F 0.634 0.571 0.634

The last line of VASP's OSZICAR on the fine mesh, in eV for the primitive cell
O1, 48 atoms: 1 F= -.64157766E+03 E0= -.64157766E+03  d E =-.874444E-96
O2, 48 atoms: 1 F= -.64156689E+03 E0= -.64156689E+03  d E =-.479757-130
F3-1, 48 atoms: 1 F= -.64156650E+03 E0= -.64156650E+03  d E =-.406845E-35
F3-4, 48 atoms: 1 F= -.64156492E+03 E0= -.64156492E+03  d E =-.337727-155
O5, 48 atoms: 1 F= -.64155984E+03 E0= -.64155984E+03  d E =-.766370E-51
O6, 48 atoms: 1 F= -.64155982E+03 E0= -.64155982E+03  d E =-.431369E-66
O7, 48 atoms: 1 F= -.64155915E+03 E0= -.64155915E+03  d E =-.143414E-37
O8, 48 atoms: 1 F= -.64155534E+03 E0= -.64155534E+03  d E =-.187324E-73
O9, 48 atoms: 1 F= -.64155373E+03 E0= -.64155373E+03  d E =-.993228E-50
O10, 48 atoms: 1 F= -.64155309E+03 E0= -.64155309E+03  d E =-.116972E-53
O11, 48 atoms: 1 F= -.64155276E+03 E0= -.64155276E+03  d E =-.672437E-81
F3-9, 48 atoms: 1 F= -.64155239E+03 E0= -.64155239E+03  d E =-.640267E-11
O13, 48 atoms: 1 F= -.64155234E+03 E0= -.64155234E+03  d E =-.717355E-34
O14, 48 atoms: 1 F= -.64154700E+03 E0= -.64154700E+03  d E =-.159941E-71
O15, 48 atoms: 1 F= -.64153924E+03 E0= -.64153924E+03  d E =-.309176E-67
O16, 48 atoms: 1 F= -.64153681E+03 E0= -.64153681E+03  d E =-.196544E-64
O17, 48 atoms: 1 F= -.64153233E+03 E0= -.64153233E+03  d E =-.499120E-50
F3-20, 48 atoms: 1 F= -.64116810E+03 E0= -.64116810E+03  d E =-.160712-147
O19, 48 atoms: 1 F= -.64116461E+03 E0= -.64116461E+03  d E =-.591037E-36

Orderings in DFT, in meV per atom from the lowest. Those without an earlier name are named O with their rank
| Ordering | Atoms | Space group | Volume (Å³/atom) | Gap in r²SCAN+rVV10 (eV) | DFT | Predicted with it left out |
| --- | --- | --- | --- | --- | --- | --- |
| O1 | 48 | P1 | 13.88 | 2.696 | 0.00 | −0.02 |
| O2 | 48 | P1 | 13.85 | 2.694 | 0.22 | 0.92 |
| F3-1 | 48 | P1 | 13.89 | 2.732 | 0.23 | 0.38 |
| F3-4 | 48 | P1 | 13.88 | 2.777 | 0.27 | 0.52 |
| O5 | 48 | P1 | 13.81 | 2.530 | 0.37 | 0.40 |
| O6 | 48 | P1 | 13.82 | 2.581 | 0.37 | 0.40 |
| O7 | 48 | P1 | 13.85 | 2.522 | 0.39 | 0.74 |
| O8 | 48 | P1 | 13.88 | 2.575 | 0.47 | 0.38 |
| O9 | 48 | P1 | 13.83 | 2.534 | 0.50 | 0.46 |
| O10 | 48 | P1 | 13.87 | 2.538 | 0.51 | 0.45 |
| O11 | 48 | P1 | 13.85 | 2.771 | 0.52 | 0.58 |
| F3-9 | 48 | P1 | 13.88 | 2.817 | 0.53 | 0.69 |
| O13 | 48 | P1 | 13.83 | 2.542 | 0.53 | 0.36 |
| O14 | 48 | P1 | 13.83 | 2.563 | 0.64 | 0.47 |
| O15 | 48 | P1 | 13.87 | 2.579 | 0.80 | 0.65 |
| O16 | 48 | P1 | 13.84 | 2.564 | 0.85 | 0.66 |
| O17 | 48 | P1 | 13.84 | 2.577 | 0.94 | 0.71 |
| F3-20 | 48 | P1 | 13.81 | 2.482 | 8.53 | 7.79 |
| O19 | 48 | P1 | 13.80 | 2.357 | 8.61 | 9.10 |

## The lowest new orderings as DFT relaxed them

O1: a 7.588, b 9.493, c 9.819, α 84.9, β 71.9, γ 83.1
Sb 0.668 0.246 0.146
Ta 0.273 0.001 0.103
F 0.339 0.892 0.251
F 0.659 0.133 0.313
F 0.280 0.123 0.429
F 0.622 0.367 0.488
F 0.089 0.118 0.219
F 0.127 0.878 0.068
F 0.914 0.876 0.362
F 0.439 0.360 0.271
F 0.859 0.128 0.030
F 0.813 0.373 0.183
F 0.510 0.884 0.473
F 0.034 0.366 0.379
F 0.477 0.126 0.125
Bi 0.733 0.754 0.340
Bi 0.199 0.496 0.244
F 0.220 0.376 0.085
F 0.764 0.632 0.006
F 0.366 0.625 0.112
F 0.721 0.871 0.167
F 0.177 0.616 0.403
F 0.965 0.623 0.210
F 0.563 0.627 0.312
Bi 0.685 0.248 0.643
Bi 0.263 0.002 0.605
F 0.318 0.884 0.764
F 0.671 0.128 0.819
F 0.299 0.117 0.936
F 0.617 0.360 0.995
F 0.069 0.131 0.730
F 0.117 0.866 0.561
F 0.913 0.880 0.863
F 0.439 0.367 0.776
F 0.880 0.120 0.519
F 0.830 0.388 0.685
F 0.508 0.886 0.975
F 0.036 0.369 0.881
F 0.474 0.124 0.625
Bi 0.734 0.756 0.842
Bi 0.202 0.497 0.746
F 0.225 0.378 0.585
F 0.765 0.631 0.505
F 0.367 0.627 0.612
F 0.713 0.875 0.671
F 0.176 0.619 0.905
F 0.966 0.626 0.712
F 0.562 0.630 0.814
Energy 0.00 meV per atom.

O2: a 7.589, b 9.486, c 9.812, α 84.8, β 71.8, γ 83.0
Bi 0.684 0.248 0.142
Bi 0.263 0.001 0.105
F 0.319 0.882 0.263
F 0.669 0.129 0.319
F 0.290 0.116 0.435
F 0.611 0.357 0.498
F 0.068 0.130 0.229
F 0.113 0.864 0.064
F 0.910 0.879 0.365
F 0.437 0.366 0.276
F 0.879 0.120 0.018
F 0.826 0.388 0.187
F 0.508 0.888 0.477
F 0.032 0.370 0.381
F 0.473 0.124 0.125
Bi 0.735 0.754 0.341
Bi 0.202 0.496 0.246
F 0.224 0.377 0.086
F 0.766 0.633 0.007
F 0.368 0.626 0.111
F 0.711 0.876 0.172
F 0.174 0.620 0.404
F 0.965 0.625 0.211
F 0.560 0.631 0.314
Ta 0.680 0.246 0.643
Sb 0.283 0.002 0.602
F 0.329 0.890 0.755
F 0.650 0.133 0.813
F 0.278 0.123 0.930
F 0.623 0.367 0.986
F 0.094 0.122 0.718
F 0.133 0.876 0.568
F 0.910 0.881 0.865
F 0.439 0.361 0.770
F 0.864 0.128 0.528
F 0.821 0.371 0.680
F 0.508 0.883 0.972
F 0.033 0.370 0.879
F 0.476 0.120 0.621
Bi 0.736 0.755 0.840
Bi 0.204 0.496 0.745
F 0.218 0.380 0.584
F 0.763 0.630 0.506
F 0.372 0.624 0.611
F 0.720 0.873 0.667
F 0.180 0.617 0.903
F 0.968 0.625 0.711
F 0.570 0.626 0.811
Energy 0.22 meV per atom.

## Every temperature

Canonical Monte Carlo (mchammer), cooling 16 boxes of 12×6×6 cells with 1728 shared sites, for about 90 kept sweeps at each temperature. Energies are from the lowest ordering in DFT, and ± is the standard error over the boxes. Vibrations are left out. The random limit has 4.72 meV per atom (its height over that ordering's fitted energy varies by ± 1.37 over refits), and an entropy of 0.1226 k per atom, from which the rest is integrated. Its error grows on cooling, and can take it below zero
| T (K) | Energy (meV/atom) | Heat capacity (k per shared site) | Entropy (k/atom) | Free energy (meV/atom) |
| --- | --- | --- | --- | --- |
| 40000 | 4.40 ± 0.01 | 0.000 ± 0.000 | 0.1226 | −418.04 |
| 16000 | 4.09 ± 0.01 | 0.002 ± 0.000 | 0.1224 | −164.67 |
| 9000 | 3.69 ± 0.01 | 0.007 ± 0.000 | 0.1220 | −90.92 |
| 6000 | 3.26 ± 0.01 | 0.015 ± 0.001 | 0.1213 | −59.46 |
| 4000 | 2.66 ± 0.01 | 0.029 ± 0.001 | 0.1198 | −38.65 |
| 3000 | 2.14 ± 0.01 | 0.041 ± 0.002 | 0.1181 | −28.39 |
| 2400 | 1.72 ± 0.01 | 0.054 ± 0.002 | 0.1162 | −22.32 |
| 2000 | 1.37 ± 0.01 | 0.059 ± 0.002 | 0.1144 | −18.35 |
| 1700 | 1.08 ± 0.01 | 0.063 ± 0.002 | 0.1126 | −15.41 |
| 1450 | 0.86 ± 0.00 | 0.063 ± 0.003 | 0.1109 | −13.00 |
| 1200 | 0.65 ± 0.00 | 0.050 ± 0.002 | 0.1091 | −10.63 |
| 1050 | 0.54 ± 0.00 | 0.042 ± 0.002 | 0.1080 | −9.23 |
| 900 | 0.46 ± 0.00 | 0.034 ± 0.002 | 0.1070 | −7.84 |
| 780 | 0.41 ± 0.00 | 0.025 ± 0.001 | 0.1062 | −6.73 |
| 680 | 0.38 ± 0.00 | 0.022 ± 0.001 | 0.1058 | −5.82 |
| 600 | 0.35 ± 0.00 | 0.019 ± 0.001 | 0.1053 | −5.09 |
| 520 | 0.33 ± 0.00 | 0.022 ± 0.001 | 0.1048 | −4.37 |
| 450 | 0.30 ± 0.00 | 0.028 ± 0.001 | 0.1043 | −3.74 |
| 390 | 0.28 ± 0.00 | 0.034 ± 0.001 | 0.1035 | −3.20 |
| 340 | 0.25 ± 0.00 | 0.042 ± 0.001 | 0.1026 | −2.76 |
| 300 | 0.22 ± 0.00 | 0.051 ± 0.002 | 0.1017 | −2.41 |
| 260 | 0.19 ± 0.00 | 0.059 ± 0.002 | 0.1003 | −2.06 |
| 225 | 0.15 ± 0.00 | 0.079 ± 0.003 | 0.0986 | −1.76 |
| 195 | 0.12 ± 0.00 | 0.084 ± 0.004 | 0.0965 | −1.50 |
| 170 | 0.08 ± 0.00 | 0.102 ± 0.004 | 0.0943 | −1.30 |
| 145 | 0.04 ± 0.00 | 0.116 ± 0.005 | 0.0914 | −1.10 |
| 125 | 0.01 ± 0.00 | 0.129 ± 0.006 | 0.0883 | −0.94 |
| 105 | −0.03 ± 0.00 | 0.143 ± 0.006 | 0.0842 | −0.79 |
| 97 | −0.05 ± 0.00 | 0.135 ± 0.004 | 0.0823 | −0.74 |
| 93 | −0.06 ± 0.00 | 0.142 ± 0.005 | 0.0813 | −0.71 |
| 90 | −0.06 ± 0.00 | 0.134 ± 0.005 | 0.0805 | −0.69 |
| 86 | −0.07 ± 0.00 | 0.143 ± 0.005 | 0.0795 | −0.66 |
| 82 | −0.08 ± 0.00 | 0.148 ± 0.004 | 0.0783 | −0.63 |
| 78 | −0.09 ± 0.00 | 0.145 ± 0.004 | 0.0769 | −0.61 |
| 75 | −0.10 ± 0.00 | 0.142 ± 0.004 | 0.0760 | −0.59 |
| 71 | −0.10 ± 0.00 | 0.143 ± 0.005 | 0.0746 | −0.56 |
| 67 | −0.11 ± 0.00 | 0.145 ± 0.005 | 0.0733 | −0.54 |
| 62 | −0.12 ± 0.00 | 0.140 ± 0.005 | 0.0711 | −0.50 |
| 60 | −0.13 ± 0.00 | 0.140 ± 0.006 | 0.0701 | −0.49 |
| 50 | −0.15 ± 0.00 | 0.116 ± 0.005 | 0.0661 | −0.43 |
| 40 | −0.17 ± 0.00 | 0.104 ± 0.005 | 0.0614 | −0.38 |

Order of Sb/Ta/Bi in those boxes. α is the Warren–Cowley parameter of a shell, with its number of neighbours: negative where unlike neighbours are commoner than by chance. The strongest wave's share of the occupations' variance, and the correlation beyond a quarter of the box along each axis (a root mean square), are near 0 without long-range order. Both leave out the order that comes from each element's preference for kinds of site, which the next table has, so they are also 0 in a crystal that is fully ordered in that way
| T (K) | α at 3.93 Å (1) | α at 4.22 Å (1) | α at 4.78 Å (1) | α at 4.99 Å (3.5) | α at 5.11 Å (0.5) | Strongest wave | Far along a | Far along b | Far along c |
| --- | --- | --- | --- | --- | --- | --- | --- | --- | --- |
| 40000 | 0.008 | −0.011 | −0.009 | −0.001 | −0.005 | 0.011 | 0.02 | 0.02 | 0.02 |
| 16000 | 0.022 | −0.022 | −0.022 | 0.000 | 0.001 | 0.011 | 0.02 | 0.02 | 0.02 |
| 9000 | 0.037 | −0.037 | −0.036 | −0.001 | −0.008 | 0.011 | 0.02 | 0.02 | 0.02 |
| 6000 | 0.046 | −0.048 | −0.048 | −0.001 | −0.009 | 0.011 | 0.02 | 0.02 | 0.02 |
| 4000 | 0.069 | −0.071 | −0.068 | 0.000 | −0.014 | 0.011 | 0.02 | 0.02 | 0.02 |
| 3000 | 0.090 | −0.088 | −0.093 | 0.002 | −0.021 | 0.011 | 0.02 | 0.02 | 0.02 |
| 2400 | 0.105 | −0.101 | −0.109 | 0.001 | −0.034 | 0.011 | 0.02 | 0.02 | 0.02 |
| 2000 | 0.120 | −0.116 | −0.121 | 0.002 | −0.042 | 0.011 | 0.02 | 0.02 | 0.02 |
| 1700 | 0.126 | −0.123 | −0.131 | 0.005 | −0.043 | 0.012 | 0.02 | 0.02 | 0.02 |
| 1450 | 0.132 | −0.126 | −0.133 | 0.004 | −0.048 | 0.012 | 0.02 | 0.02 | 0.02 |
| 1200 | 0.139 | −0.127 | −0.140 | 0.005 | −0.058 | 0.012 | 0.02 | 0.02 | 0.02 |
| 1050 | 0.141 | −0.126 | −0.141 | 0.004 | −0.065 | 0.012 | 0.02 | 0.02 | 0.02 |
| 900 | 0.140 | −0.120 | −0.142 | 0.004 | −0.066 | 0.012 | 0.02 | 0.02 | 0.02 |
| 780 | 0.139 | −0.114 | −0.137 | 0.003 | −0.065 | 0.012 | 0.02 | 0.02 | 0.02 |
| 680 | 0.134 | −0.108 | −0.140 | 0.005 | −0.065 | 0.012 | 0.02 | 0.02 | 0.02 |
| 600 | 0.131 | −0.098 | −0.133 | 0.006 | −0.061 | 0.012 | 0.02 | 0.02 | 0.02 |
| 520 | 0.128 | −0.086 | −0.132 | 0.002 | −0.063 | 0.012 | 0.02 | 0.02 | 0.02 |
| 450 | 0.124 | −0.070 | −0.123 | 0.002 | −0.064 | 0.012 | 0.02 | 0.02 | 0.02 |
| 390 | 0.118 | −0.054 | −0.124 | 0.002 | −0.064 | 0.012 | 0.02 | 0.02 | 0.02 |
| 340 | 0.112 | −0.034 | −0.114 | 0.000 | −0.060 | 0.012 | 0.02 | 0.02 | 0.02 |
| 300 | 0.105 | −0.017 | −0.107 | 0.002 | −0.055 | 0.013 | 0.02 | 0.02 | 0.02 |
| 260 | 0.095 | 0.009 | −0.100 | −0.002 | −0.055 | 0.013 | 0.02 | 0.02 | 0.02 |
| 225 | 0.086 | 0.038 | −0.088 | −0.001 | −0.050 | 0.013 | 0.02 | 0.02 | 0.02 |
| 195 | 0.075 | 0.068 | −0.072 | −0.001 | −0.043 | 0.014 | 0.02 | 0.02 | 0.02 |
| 170 | 0.061 | 0.101 | −0.057 | −0.001 | −0.032 | 0.014 | 0.02 | 0.02 | 0.02 |
| 145 | 0.044 | 0.142 | −0.036 | −0.001 | −0.016 | 0.015 | 0.02 | 0.03 | 0.03 |
| 125 | 0.024 | 0.178 | −0.010 | −0.001 | −0.002 | 0.015 | 0.02 | 0.03 | 0.03 |
| 105 | −0.004 | 0.226 | 0.027 | −0.001 | 0.022 | 0.016 | 0.03 | 0.03 | 0.03 |
| 97 | −0.019 | 0.249 | 0.044 | 0.001 | 0.034 | 0.017 | 0.03 | 0.03 | 0.03 |
| 93 | −0.026 | 0.258 | 0.057 | 0.000 | 0.039 | 0.017 | 0.03 | 0.03 | 0.03 |
| 90 | −0.032 | 0.267 | 0.063 | 0.000 | 0.047 | 0.017 | 0.03 | 0.03 | 0.03 |
| 86 | −0.040 | 0.277 | 0.076 | 0.001 | 0.053 | 0.018 | 0.03 | 0.03 | 0.03 |
| 82 | −0.052 | 0.291 | 0.088 | 0.001 | 0.063 | 0.018 | 0.03 | 0.03 | 0.03 |
| 78 | −0.062 | 0.304 | 0.104 | 0.001 | 0.073 | 0.018 | 0.03 | 0.04 | 0.03 |
| 75 | −0.070 | 0.315 | 0.115 | 0.002 | 0.079 | 0.018 | 0.03 | 0.04 | 0.03 |
| 71 | −0.084 | 0.330 | 0.133 | −0.001 | 0.091 | 0.019 | 0.03 | 0.04 | 0.03 |
| 67 | −0.097 | 0.345 | 0.150 | 0.005 | 0.103 | 0.020 | 0.03 | 0.04 | 0.03 |
| 62 | −0.118 | 0.368 | 0.181 | 0.003 | 0.122 | 0.021 | 0.03 | 0.05 | 0.03 |
| 60 | −0.127 | 0.377 | 0.195 | 0.006 | 0.130 | 0.020 | 0.03 | 0.06 | 0.03 |
| 50 | −0.172 | 0.423 | 0.244 | 0.010 | 0.172 | 0.022 | 0.03 | 0.06 | 0.04 |
| 40 | −0.228 | 0.477 | 0.310 | 0.010 | 0.225 | 0.024 | 0.03 | 0.08 | 0.04 |

The three sizes side by side, as 4×4×4 / 6×6×4 / 12×6×6 cells, with about 1970 / 618 / 90 kept sweeps at each temperature. A larger box whose energy stays above a smaller one's may have fallen out of equilibrium, and its entropy is then too high
| T (K) | Energy (meV/atom) | Heat capacity (k per shared site) | Strongest wave of Sb/Ta/Bi |
| --- | --- | --- | --- |
| 40000 | 4.42 / 4.40 / 4.40 | 0.00 / 0.00 / 0.00 | 0.06 / 0.03 / 0.01 |
| 16000 | 4.10 / 4.10 / 4.09 | 0.00 / 0.00 / 0.00 | 0.06 / 0.03 / 0.01 |
| 9000 | 3.69 / 3.69 / 3.69 | 0.01 / 0.01 / 0.01 | 0.06 / 0.03 / 0.01 |
| 6000 | 3.25 / 3.25 / 3.26 | 0.01 / 0.01 / 0.01 | 0.06 / 0.03 / 0.01 |
| 4000 | 2.67 / 2.65 / 2.66 | 0.03 / 0.03 / 0.03 | 0.06 / 0.03 / 0.01 |
| 3000 | 2.14 / 2.13 / 2.14 | 0.04 / 0.04 / 0.04 | 0.06 / 0.03 / 0.01 |
| 2400 | 1.71 / 1.71 / 1.72 | 0.06 / 0.06 / 0.05 | 0.06 / 0.03 / 0.01 |
| 2000 | 1.36 / 1.37 / 1.37 | 0.06 / 0.06 / 0.06 | 0.06 / 0.03 / 0.01 |
| 1700 | 1.10 / 1.09 / 1.08 | 0.07 / 0.06 / 0.06 | 0.06 / 0.03 / 0.01 |
| 1450 | 0.86 / 0.85 / 0.86 | 0.06 / 0.06 / 0.06 | 0.06 / 0.03 / 0.01 |
| 1200 | 0.65 / 0.65 / 0.65 | 0.05 / 0.05 / 0.05 | 0.06 / 0.03 / 0.01 |
| 1050 | 0.54 / 0.54 / 0.54 | 0.04 / 0.04 / 0.04 | 0.06 / 0.03 / 0.01 |
| 900 | 0.46 / 0.46 / 0.46 | 0.03 / 0.03 / 0.03 | 0.06 / 0.03 / 0.01 |
| 780 | 0.41 / 0.41 / 0.41 | 0.03 / 0.02 / 0.02 | 0.06 / 0.03 / 0.01 |
| 680 | 0.38 / 0.38 / 0.38 | 0.02 / 0.02 / 0.02 | 0.06 / 0.03 / 0.01 |
| 600 | 0.35 / 0.35 / 0.35 | 0.02 / 0.02 / 0.02 | 0.06 / 0.03 / 0.01 |
| 520 | 0.33 / 0.33 / 0.33 | 0.02 / 0.02 / 0.02 | 0.06 / 0.03 / 0.01 |
| 450 | 0.30 / 0.30 / 0.30 | 0.03 / 0.03 / 0.03 | 0.06 / 0.03 / 0.01 |
| 390 | 0.28 / 0.28 / 0.28 | 0.03 / 0.03 / 0.03 | 0.06 / 0.03 / 0.01 |
| 340 | 0.25 / 0.25 / 0.25 | 0.04 / 0.04 / 0.04 | 0.06 / 0.03 / 0.01 |
| 300 | 0.22 / 0.22 / 0.22 | 0.05 / 0.05 / 0.05 | 0.07 / 0.03 / 0.01 |
| 260 | 0.19 / 0.19 / 0.19 | 0.06 / 0.06 / 0.06 | 0.07 / 0.03 / 0.01 |
| 225 | 0.16 / 0.16 / 0.15 | 0.08 / 0.08 / 0.08 | 0.07 / 0.03 / 0.01 |
| 195 | 0.12 / 0.12 / 0.12 | 0.09 / 0.09 / 0.08 | 0.07 / 0.03 / 0.01 |
| 170 | 0.08 / 0.08 / 0.08 | 0.11 / 0.10 / 0.10 | 0.07 / 0.04 / 0.01 |
| 145 | 0.04 / 0.04 / 0.04 | 0.12 / 0.12 / 0.12 | 0.07 / 0.04 / 0.01 |
| 125 | 0.01 / 0.01 / 0.01 | 0.13 / 0.12 / 0.13 | 0.07 / 0.04 / 0.02 |
| 105 | −0.03 / −0.03 / −0.03 | 0.14 / 0.14 / 0.14 | 0.08 / 0.04 / 0.02 |
| 97 | −0.05 / −0.05 / −0.05 | 0.15 / 0.14 / 0.13 | 0.08 / 0.04 / 0.02 |
| 93 | −0.06 / −0.06 / −0.06 | 0.15 / 0.14 / 0.14 | 0.08 / 0.04 / 0.02 |
| 90 | −0.06 / −0.06 / −0.06 | 0.15 / 0.14 / 0.13 | 0.08 / 0.04 / 0.02 |
| 86 | −0.07 / −0.07 / −0.07 | 0.15 / 0.15 / 0.14 | 0.08 / 0.04 / 0.02 |
| 82 | −0.08 / −0.08 / −0.08 | 0.15 / 0.14 / 0.15 | 0.08 / 0.04 / 0.02 |
| 78 | −0.09 / −0.09 / −0.09 | 0.16 / 0.14 / 0.14 | 0.09 / 0.04 / 0.02 |
| 75 | −0.10 / −0.10 / −0.10 | 0.16 / 0.14 / 0.14 | 0.09 / 0.04 / 0.02 |
| 71 | −0.11 / −0.10 / −0.10 | 0.15 / 0.15 / 0.14 | 0.09 / 0.05 / 0.02 |
| 67 | −0.12 / −0.11 / −0.11 | 0.16 / 0.15 / 0.14 | 0.09 / 0.05 / 0.02 |
| 62 | −0.13 / −0.12 / −0.12 | 0.16 / 0.16 / 0.14 | 0.10 / 0.05 / 0.02 |
| 60 | −0.13 / −0.13 / −0.13 | 0.15 / 0.15 / 0.14 | 0.10 / 0.05 / 0.02 |
| 50 | −0.16 / −0.15 / −0.15 | 0.15 / 0.15 / 0.12 | 0.11 / 0.06 / 0.02 |
| 40 | −0.18 / −0.17 / −0.17 | 0.11 / 0.13 / 0.10 | 0.11 / 0.06 / 0.02 |
